# Local structure and the atoms' vibrations: Li4Fe2SnBr14, polymorph F2

The nominal charges in Li4Fe2SnBr14 are Li +1, Fe +3, Sn +4 and Br -1.

Local structure and the atoms' vibrations of polymorph F2: near contacts, from the learned potential's harmonic phonons
Polymorph F2's values are those of ordering F2-1 (P-1, 42 atoms) alone. It stands for 100% of the weight at 300 K, which is its own and that of any other orderings that weren't calculated and are assigned to it. It is periodic, so disorder among the sites isn't included.
| Pair | Contacts in the primitive cell | Mean length (Å) | Static variance (Å²) | Thermal σ² at 20 K (Å²) | At 300 K | Range of lengths (Å) | Range of σ² at 300 K |
| --- | --- | --- | --- | --- | --- | --- | --- |
| Li–Br | 48 | 2.685 | 0.0005 | 0.0120 | 0.0289 | 2.651 to 2.730 | 0.0245 to 0.0346 |
| Fe–Br | 24 | 2.551 | 0.0069 | 0.0030 | 0.0090 | 2.444 to 2.656 | 0.0054 to 0.0131 |
| Sn–Br | 12 | 2.594 | 0.0001 | 0.0018 | 0.0044 | 2.582 to 2.604 | 0.0041 to 0.0045 |

The atoms' vibrations in F2, where β is the reduced partition function ratio for a nominal isotope one unit heavier than the element's mean mass
| Element | Kinetic energy at 300 K (meV) | Mean force constant (N/m) | 1000 ln β per mass unit at 300 K | At 600 K |
| --- | --- | --- | --- | --- |
| Li | 43.19 | 25 | 21.48 | 5.47 |
| Fe | 41.33 | 115 | 1.74 | 0.44 |
| Br | 39.89 | 71 | 0.53 | 0.13 |
| Sn | 40.97 | 211 | 0.71 | 0.18 |

Limits and warnings
The motion is harmonic, so the peaks are symmetric. These values have no error bar of their own. In a shaken cell the potential's harmonic forces are 0.99 times r²SCAN+rVV10's (with parallel spins, and no U), and σ² goes as the inverse square root of that ratio when cold and as its inverse when hot.
The potential has no spins, so magnetic order, its heat capacity and its coupling to the lattice are left out.
In F2 46% of the rms force at 600 K isn't harmonic, so its values at that temperature and above are rough.
For Li in F2 53% of the rms force isn't harmonic at 300 K, so that element's motion is rough from there.
No separate long-range electric term is added to the phonons, so the splitting of longitudinal from transverse optical modes is missing at Γ and rough near it.

Wall time and hardware
The phonons, the pair distributions and the neutron spectra together, in the learned potential, for F2 (42 atoms in the cell): 18 s on one H100 and 20 CPU cores, both shared with up to five other calculations.
